# Powder patterns and thermal motion: TiMn2Se4O2, polymorph S12

DFT here is VASP in r²SCAN+rVV10.

The nominal charges in TiMn2Se4O2 are Ti +4, Mn +4, Se -2 and O -2.

Conventional cell of polymorph S12 at 300 K, from DFT's static cell and the learned potential's expansion by zero-point and thermal motion together
| Space group | a (Å) | b | c | α (°) | β | γ |
| --- | --- | --- | --- | --- | --- | --- |
| P2_1/c | 8.895 | 14.338 | 5.430 | 90.0 | 92.6 | 90.0 |

Its highest X-ray peaks from 2θ = 3.1° to 70°, simulated for a wavelength of 1.5406 Å and lines 0.12° wide, each given by the reflection that adds the most at its top, and how far the learned potential's own cell would shift that
| h k l | d (Å) | 2θ (°) | Peak's height (highest = 100) | Shift in 2θ (°) |
| --- | --- | --- | --- | --- |
| 2 2 0 | 3.776 | 23.54 | 100 | −0.05 |
| 1 3 −1 | 3.361 | 26.50 | 67 | −0.08 |
| 0 4 1 | 2.990 | 29.85 | 64 | −0.10 |
| 3 3 0 | 2.518 | 35.63 | 86 | −0.08 |
| 1 2 −2 | 2.467 | 36.39 | 68 | 0.00 |
| 3 5 −1 | 1.947 | 46.62 | 60 | −0.19 |

Mean square displacements in S12 at 300 K, in the learned potential (Å²)
| O | Ti | Mn | Se |
| --- | --- | --- | --- |
| 0.0107 | 0.0082 | 0.0156 | 0.0124 |

Limits and warnings
Texture, absorption, anomalous scattering and diffuse scattering are left out.
The neutron pattern is the nuclei's alone, with no magnetic lines.
For Mn in S12 44% of the rms force isn't harmonic at 600 K, so that element's motion is rough from there.
No separate long-range electric term is added to the phonons, so the splitting of longitudinal from transverse optical modes is missing at Γ and rough near it.
Fluorescence from Mn would raise the background at this wavelength (copper Kα₁).
